# Excerpts of the DFT runs: Ce3Sc5Al8O24

Calculated with VASP (r²SCAN+rVV10).

The nominal charges in Ce3Sc5Al8O24 are Ce +3, Sc +3, Al +3 and O -2.

VASP, the last line of OSZICAR for every state that had DFT:
polymorph F3, state F3-2, 40 atoms: 1 F= -.49528394E+03 E0= -.49528394E+03  d E =-.655486E-21  mag=     3.0000
    E0 / atoms = -495.28394 / 40 = -12.38210 eV
polymorph F3, state F3-1′, 40 atoms: 1 F= -.49528390E+03 E0= -.49528390E+03  d E =-.659944E-11  mag=     3.0000
    E0 / atoms = -495.28390 / 40 = -12.38210 eV
polymorph F3, state F3-1, 40 atoms: 1 F= -.49528389E+03 E0= -.49528389E+03  d E =-.243628E-14  mag=     3.0000
    E0 / atoms = -495.28389 / 40 = -12.38210 eV
polymorph F1, state S1, 40 atoms: 1 F= -.49528135E+03 E0= -.49528135E+03  d E =-.957902E-13  mag=     3.0000
    E0 / atoms = -495.28135 / 40 = -12.38203 eV
polymorph S33, state S35, 40 atoms: 1 F= -.49411591E+03 E0= -.49411591E+03  d E =-.202670E-12  mag=     3.0000
    E0 / atoms = -494.11591 / 40 = -12.35290 eV
polymorph F1, state F1-2, 40 atoms: 1 F= -.49365453E+03 E0= -.49365453E+03  d E =-.343720E-16  mag=     3.0000
    E0 / atoms = -493.65453 / 40 = -12.34136 eV
polymorph F1, state F1-SQS, 40 atoms: 1 F= -.49202026E+03 E0= -.49202026E+03  d E =-.241759E-21  mag=     0.9984
    E0 / atoms = -492.02026 / 40 = -12.30051 eV

VASP's OSZICAR for state S1:
       N       E                     dE             d eps       ncg     rms          rms(c)
DAV:   1    -0.495281349028E+03   -0.49528E+03   -0.15388E-04  8130   0.706E-02    0.626E-03
DAV:   2    -0.495281351169E+03   -0.21420E-05   -0.17312E-05  6315   0.220E-02    0.608E-03
DAV:   3    -0.495281351519E+03   -0.34989E-06   -0.30136E-06  5745   0.142E-02    0.599E-03
DAV:   4    -0.495281352072E+03   -0.55240E-06   -0.15155E-06  5370   0.113E-02    0.531E-03
DAV:   5    -0.495281353032E+03   -0.96006E-06   -0.14161E-06  4860   0.112E-02
   1 F= -.49528135E+03 E0= -.49528135E+03  d E =-.957902E-13  mag=     3.0000

VASP's OUTCAR for state S1, positions and forces, with the atoms in the order O O O O O O O O O O O O O O O O O O O O O O O O Al Al Al Al Al Al Al Al Sc Sc Sc Sc Sc Ce Ce Ce:
 POSITION                                       TOTAL-FORCE (eV/Angst)
 -----------------------------------------------------------------------------------
     -0.21937      5.00146      6.55465         0.006889      0.005328     -0.013683
     -0.89512     -0.94223      8.38141        -0.006435      0.001816     -0.000202
     -0.74356      2.25462      7.93071         0.003046     -0.005271     -0.003739
      3.11053      2.53533      0.32948        -0.014381      0.000802     -0.000767
      2.40560      6.08019      7.77827        -0.006093      0.010669     -0.002334
      0.76924      0.03152      6.30633        -0.027570      0.016479     -0.048842
      3.95702      5.85223      2.76239         0.006494     -0.019248      0.039555
      2.02509      7.57498      1.15459        -0.006063     -0.002269      0.003224
      1.55459      3.42324      8.73672         0.008893     -0.001550     -0.000633
      5.46938      3.83866      1.24739        -0.002082     -0.014183     -0.009156
      5.70949      6.83227      0.65457        -0.004143      0.028044     -0.000918
      5.00151      0.78004      2.65601        -0.019396     -0.014581      0.004597
      0.77324      2.12736      1.87916        -0.049871     -0.004273      0.022305
     -0.08000      3.90720      3.87709        -0.011173      0.032598      0.023757
     -0.03465      6.91489      3.35229         0.028706      0.021438     -0.022004
      2.11067      5.50122      4.86786        -0.000540     -0.022059      0.013059
      3.34583      3.09541      3.24558         0.019671     -0.005946     -0.031001
      1.44296      4.98290      1.63216         0.001435     -0.004497      0.013057
      3.27980      0.97025      7.34125        -0.002364     -0.005972     -0.017247
      1.39823      2.74661      5.81557        -0.032766     -0.008434      0.013003
      2.62589      0.37440      4.17092        -0.053600      0.030116      0.000058
      4.81456     -1.08222      5.72345        -0.031468     -0.022244      0.000178
      4.87286      1.97981      5.21929        -0.015013     -0.002408     -0.038113
      3.92627      3.78186      7.11705         0.033860     -0.012243      0.025842
      1.86299      1.35647      0.71686         0.020961     -0.005683     -0.000303
     -0.47137     -1.16053      6.70780        -0.009364     -0.004733      0.009322
      5.26631      6.95488      2.36218        -0.000402     -0.013633      0.014831
      2.90585      4.50337      8.33066        -0.000122     -0.010648     -0.022298
      0.87956      4.33461      5.32765         0.020026     -0.009108      0.021689
      0.23214      3.81099      2.13783        -0.010378      0.030818     -0.021057
      4.53265      2.14140      6.95466        -0.001437     -0.000364      0.006031
      3.88210      1.53262      3.79929        -0.027799      0.024376     -0.008252
      1.20394      1.69620      7.52005         0.007445      0.017515      0.021105
      3.51602      4.19705      1.55494         0.002734     -0.021021     -0.003034
     -0.47649      4.14813      8.84549         0.002998     -0.003349     -0.002630
      1.91539      6.57415      2.96062        -0.002567     -0.011952     -0.019553
      2.84104     -0.68361      6.08252         0.004490      0.005100      0.011095
      5.40441      1.63071      0.31110         0.014413      0.004540      0.032160
      4.38245      4.57235      4.85207         0.016454      0.085696     -0.079593
      0.34649      1.30276      4.23017         0.136511     -0.089667      0.070490
 -----------------------------------------------------------------------------------
    total drift:                                0.001716      0.000071      0.001986
